# Excerpts of the magnetic runs: Ru5W3O20

The nominal charges in Ru5W3O20 are Ru +5, W +5 and O -2.

Starting structure, polymorph F1 (state F1-1), as r²SCAN+rVV10 relaxed it
atoms  volume (Å³ an atom)
28     10.901

Our DFT code, linear response in r²SCAN+U, polymorph F1, in a first state, with U in = Ru 4.0 eV, W 4.0 eV, cell repeated 2×1×1
Crystal: 56 atoms, lattice volume = 610.462 Å³
Ru (atom 20 and its equivalents): n₀ = 5.9779, χ₀ = -0.4009 eV⁻¹, χ = -0.1608 eV⁻¹, U = 3.711 eV
Ru (atom 21 and its equivalents): n₀ = 6.0781, χ₀ = -0.3424 eV⁻¹, χ = -0.1553 eV⁻¹, U = 3.516 eV
Ru (atom 22 and its equivalents): n₀ = 5.9789, χ₀ = -0.5306 eV⁻¹, χ = -0.1811 eV⁻¹, U = 3.616 eV
Ru (atom 23 and its equivalents): n₀ = 6.0276, χ₀ = -0.3366 eV⁻¹, χ = -0.1515 eV⁻¹, U = 3.624 eV
Ru (atom 24 and its equivalents): n₀ = 5.9788, χ₀ = -0.5306 eV⁻¹, χ = -0.1812 eV⁻¹, U = 3.615 eV
W (atom 25 and its equivalents): n₀ = 3.5694, χ₀ = -0.4446 eV⁻¹, χ = -0.1791 eV⁻¹, U = 3.335 eV
W (atom 26 and its equivalents): n₀ = 3.5217, χ₀ = -0.4532 eV⁻¹, χ = -0.1808 eV⁻¹, U = 3.326 eV
W (atom 27 and its equivalents): n₀ = 3.5694, χ₀ = -0.4446 eV⁻¹, χ = -0.1791 eV⁻¹, U = 3.335 eV

Our DFT code, linear response in r²SCAN+U, polymorph F1, in the lowest state of the search below, with U in = Ru 3.62 eV, W 3.33 eV, cell repeated 2×1×1
Crystal: 56 atoms, lattice volume = 610.462 Å³
Ru (atom 20 and its equivalents): n₀ = 6.0986, χ₀ = -0.3354 eV⁻¹, χ = -0.1540 eV⁻¹, U = 3.508 eV
Ru (atom 21 and its equivalents): n₀ = 6.0731, χ₀ = -0.3391 eV⁻¹, χ = -0.1542 eV⁻¹, U = 3.530 eV
Ru (atom 22 and its equivalents): n₀ = 5.8839, χ₀ = -0.4897 eV⁻¹, χ = -0.1796 eV⁻¹, U = 3.525 eV
Ru (atom 23 and its equivalents): n₀ = 6.0365, χ₀ = -0.3407 eV⁻¹, χ = -0.1532 eV⁻¹, U = 3.588 eV
W (atom 25 and its equivalents): n₀ = 3.6060, χ₀ = -0.4490 eV⁻¹, χ = -0.1793 eV⁻¹, U = 3.349 eV
W (atom 26 and its equivalents): n₀ = 3.5341, χ₀ = -0.4540 eV⁻¹, χ = -0.1808 eV⁻¹, U = 3.329 eV

U by element, polymorph F1. The U used comes from the state before the last search, as the mean over that element's sites, and the last column is how far it moves when recalculated in that search's lowest state
element  U used (eV)  from             change (eV)
Ru       3.62         linear response  -0.08
W        3.33         linear response  0.01

Occupation-matrix control in r²SCAN+U, polymorph F1, Ru with 3 electrons on three of the cell's five Ru ions, over which the whole cell's energy is shared, while the others start as they last ended: 12 of 12 starts converged (the shell has 10 high-spin fillings), and the lowest 10 are listed
start                  above lowest (eV an ion)  gap (eV)  moments (μB)
↑ xz yz, ↓ yz          0.0000                    0.47      O |m| 0.01 to 0.50 Ru |m| 0.89 to 1.26 W |m| 0.00 to 0.01
↑ xz yz xy, ↓ none     0.2723                    0.43      O |m| 0.01 to 0.51 Ru |m| 1.06 to 1.28 W |m| 0.01 to 0.01
↑ xz yz x2-y2, ↓ none  0.2723                    0.42      O |m| 0.01 to 0.51 Ru |m| 1.06 to 1.28 W |m| 0.01 to 0.01
↑ yz x2-y2 xy, ↓ none  0.2723                    0.42      O |m| 0.01 to 0.51 Ru |m| 1.06 to 1.28 W |m| 0.01 to 0.01
↑ z2 xz xy, ↓ none     0.2723                    0.42      O |m| 0.01 to 0.51 Ru |m| 1.06 to 1.28 W |m| 0.01 to 0.01
↑ z2 yz xy, ↓ none     0.2723                    0.42      O |m| 0.01 to 0.51 Ru |m| 1.06 to 1.28 W |m| 0.01 to 0.01
↑ z2 xz x2-y2, ↓ none  0.2723                    0.42      O |m| 0.01 to 0.51 Ru |m| 1.06 to 1.28 W |m| 0.01 to 0.01
↑ z2 yz x2-y2, ↓ none  0.2723                    0.42      O |m| 0.01 to 0.51 Ru |m| 1.06 to 1.28 W |m| 0.01 to 0.01
↑ z2 x2-y2 xy, ↓ none  0.2723                    0.41      O |m| 0.01 to 0.51 Ru |m| 1.06 to 1.28 W |m| 0.01 to 0.01
↑ xz x2-y2 xy, ↓ none  0.2778                    0.23      O |m| 0.00 to 0.42 Ru |m| 0.74 to 1.32 W |m| 0.00 to 0.01

Occupation-matrix control in r²SCAN+U, polymorph F1, Ru with 4 electrons on two of the cell's five Ru ions, over which the whole cell's energy is shared, while the others start as they last ended: 9 of 9 starts converged (the shell has 5 high-spin fillings), and the lowest 9 are listed. Heights are counted from the state that the search began with, which lies below them all
start                     above lowest (eV an ion)  gap (eV)  moments (μB)
↑ xz yz x2-y2 xy, ↓ none  0.0499                    0.45      O |m| 0.01 to 0.48 Ru |m| 1.11 to 1.33 W |m| 0.01 to 0.02
↑ z2 xz x2-y2 xy, ↓ none  0.0499                    0.45      O |m| 0.01 to 0.48 Ru |m| 1.11 to 1.33 W |m| 0.01 to 0.02
↑ xz yz xy, ↓ xz          0.0501                    0.45      O |m| 0.01 to 0.48 Ru |m| 1.11 to 1.33 W |m| 0.01 to 0.02
↑ xz yz, ↓ xz yz          0.0646                    0.61      O |m| 0.01 to 0.46 Ru |m| 0.55 to 1.31 W |m| 0.00 to 0.02
↑ xz yz xy, ↓ yz          0.0745                    0.29      O |m| 0.01 to 0.50 Ru |m| 1.16 to 1.27 W |m| 0.00 to 0.02
↑ z2 xz yz xy, ↓ none     0.0914                    0.12      O |m| 0.01 to 0.48 Ru |m| 1.03 to 1.34 W |m| 0.00 to 0.01
↑ z2 xz yz x2-y2, ↓ none  0.2190                    0.04      O |m| 0.01 to 0.49 Ru |m| 1.10 to 1.29 W |m| 0.00 to 0.01
↑ z2 yz x2-y2 xy, ↓ none  0.2608                    0.00      O |m| 0.01 to 0.51 Ru |m| 1.06 to 1.27 W |m| 0.00 to 0.01
↑ xz xy, ↓ xz xy          0.2683                    0.00      O |m| 0.00 to 0.51 Ru |m| 0.10 to 1.26 W |m| 0.00 to 0.01

Occupation-matrix control in r²SCAN+U, polymorph F1, W with 0 electrons: 1 of 1 starts converged (the shell has 1 high-spin filling), and the lowest 1 are listed
start           above lowest (eV an ion)  gap (eV)  moments (μB)
↑ none, ↓ none  0.0000                    0.42      O |m| 0.01 to 0.51 Ru |m| 1.06 to 1.28 W |m| 0.01 to 0.01

U-ramping in r²SCAN+U, polymorph F1
share of U  E (eV)        gap (eV)
0           -72009.19694  0.005
0.1         -72006.36784  0.033
0.2         -72003.56517  0.052
0.4         -71998.0628   0.27
0.6         -71992.6529   0.504
0.8         -71987.31661  0.72
1           -71982.04277  0.887

The routes to the ground state at that U, polymorph F1. Each is named for its start, which the run is free to leave. The fillings tried have the nominal charge's count of electrons, or one within an electron of it. Where none of them beat the state that the search began with, an element's lowest filling is that state's
route                          E (eV)        gap (eV)  moments (μB)
lowest of all                  -71982.12883  0.915     O |m| 0.01 to 0.14 Ru -0.89,-0.91,+1.28,-1.12,+1.28 W -0.00,-0.00,-0.00
each element's lowest filling  -71980.30299  0.411     O |m| 0.01 to 0.51 Ru +1.27,+1.06,+1.28,+1.18,+1.28 W +0.01,+0.01,+0.01
Our code's search              -71982.12883  0.915     O |m| 0.01 to 0.14 Ru -0.89,-0.91,+1.28,-1.12,+1.28 W -0.00,-0.00,-0.00
U-ramping                      -71982.04277  0.887     O |m| 0.00 to 0.14 Ru -0.88,-0.89,+1.28,+1.18,+1.28 W +0.00,+0.00,+0.00

The primitive cell to which the supercells and wavevectors below refer, and its spins, polymorph F1
a =  -2.1030   0.0007   4.1589  (Å; length 4.660)
b =   5.0478  -7.3626  -0.0043  (Å; length 8.927)
c =   5.0448   7.3605  -0.0034  (Å; length 8.923)
element  fractional position   moment (μB)
Ru       0.9990 0.9457 0.0550  +1.17
Ru       0.5000 0.4521 0.5484  -0.98
Ru       0.7544 0.1066 0.3993  +1.37
Ru       0.2480 0.6015 0.8945  +1.37
The search's lowest state had opposed moments. At least one of them, on Ru, is too small in this relaxed state to count among these spins, so every order below may lie above a state that keeps it.

Collinear spin orders in r²SCAN+U, polymorph F1: the lowest 14 of 26, each against parallel spins in its own supercell (rows of the matrix on the primitive cell)
supercell    spins         above parallel (meV a primitive cell)  gap (eV)
100/011/002  uduududd      -1103.272                              1.19
100/010/001  uudd          -1095.821                              1.18
101/010/002  uudddduu      -1088.830                              1.30
100/020/001  uudddduu      -938.860                               1.16
101/011/002  uduududd      -920.559                               1.25
100/020/001  ududdudu      -817.543                               1.14
101/011/002  uuuddddu      -786.496                               1.17
101/010/002  uduududd      -747.386                               1.10
100/010/001  uduu          -700.562                               0.96
100/010/001  udud          -699.341                               1.18
120/030/001  uuduududdduu  -678.209                               1.06
100/010/001  uuud          -658.436                               1.04
120/030/001  uuududdudduu  -649.054                               1.07
110/020/001  uududdud      -635.866                               1.18

The order that is called the lowest from here on, polymorph F1
uduududd in 100/011/002

Orders of polymorph F1 that are left out of that ranking and of the fit
supercell    spins         above parallel (meV a primitive cell)  why
120/030/001  uuuuududdddd  -556.314                               A shell's filling changed, in it or in its cell's parallel start.
120/030/001  uuuuduududdd  -294.680                               A shell's filling changed, in it or in its cell's parallel start.
101/010/002  uuuudddd      -141.523                               A shell's filling changed, in it or in its cell's parallel start.
101/010/002  udddduuu      -487.292                               A shell's filling changed, in it or in its cell's parallel start.


Our DFT code, HSE06, polymorph F1, the lowest order, run in supercell 100/011/002
Crystal: 56 atoms, lattice volume = 617.747 Å³
Magnetization: 0.0000 μB (242.0000 up, 242.0000 down)
Absolute magnetization: 18.2088 μB (∫|ρ↑−ρ↓|, with the PAW one-centre terms)
E sigma→0 (E₀):  -143781.861391 eV

Our DFT code, HSE06, polymorph F1, a rival (uudd in 100/010/001), run in supercell 100/011/002
Crystal: 56 atoms, lattice volume = 617.747 Å³
Magnetization: -4.0000 μB (240.0000 up, 244.0000 down)
Absolute magnetization: 18.2312 μB (∫|ρ↑−ρ↓|, with the PAW one-centre terms)
E sigma→0 (E₀):  -143781.844026 eV

That rival above the lowest order, polymorph F1. It is the closest among the orders that fit one supercell with the lowest, kept their moments before the hybrid and differ from it in the fitted pairs' alignments. The hybrid's difference is rounded to a hundredth of a meV
functional  meV a primitive cell
r²SCAN+U    7.451
HSE06       8.680



The lowest order after its own relaxation in r²SCAN+U+D4, polymorph F1. A supercell has its own k-mesh, so this energy doesn't compare with the primitive cell's
state         atoms  volume (Å³ an atom)  space group  E (eV)        gap (eV)  moments (μB)
lowest order  56     11.012               C2           -143969.6885  1.227     O |m| 0.00 to 0.17 Ru |m| 0.03 to 1.31 W -0.00,-0.00,-0.01,+0.01,+0.00,+0.00



Our DFT code, the lowest of the runs with spin–orbit coupling, polymorph F1. Fully relativistic potentials give this energy a zero of its own.
  R²SCAN+U gives a shell that isn't half full too little orbital moment, in an f shell by several times, so its orbital and total
  moments here are unreliable
Magnetization: |M| = 0.0015 μB,  M = (+0.0002, -0.0014, +0.0005) μB
E sigma→0 (E₀):  -143753.531764 eV
--- Hubbard shell moments (per corrected site; Tr N in electrons; μ in μ_B) ---
  shell 0 (Ru): Tr N=6.1042  μ_S=(-0.5297, -0.5317, -1.1320)  μ_L=(-0.0096, -0.0167, -0.0060)  μ=(-0.5393, -0.5484, -1.1380)
  shell 1 (Ru): Tr N=6.0921  μ_S=(+0.5283, +0.5288, +1.1263)  μ_L=(+0.0151, +0.0143, +0.0066)  μ=(+0.5435, +0.5431, +1.1329)
  shell 2 (Ru): Tr N=5.9592  μ_S=(-0.6936, -0.6909, -1.4703)  μ_L=(-0.0003, +0.0031, +0.0012)  μ=(-0.6939, -0.6877, -1.4691)
  shell 3 (Ru): Tr N=6.0524  μ_S=(+0.5935, +0.5937, +1.2680)  μ_L=(+0.0391, +0.0133, +0.0750)  μ=(+0.6326, +0.6070, +1.3430)
  shell 4 (Ru): Tr N=5.9597  μ_S=(-0.6955, -0.6923, -1.4718)  μ_L=(-0.0017, -0.0017, +0.0006)  μ=(-0.6971, -0.6940, -1.4712)
  (the other shells' lines are left out)

Our DFT code, high-frequency dielectric tensor by linear response in HSE06, polymorph F1, and the hybrid's share of exact exchange
 13.237    0.094   -1.300
  0.094    7.774   -0.008
 -1.300   -0.008    8.084
3 / trace = 3 / 29.094 = 0.103
Our DFT code warned that the k-mesh looks too coarse for this response.



Starting structure, polymorph F2 (state F2-126), from a relaxation in r²SCAN+rVV10 that didn't meet its tolerances
atoms  volume (Å³ an atom)
56     10.944

Our DFT code, linear response in r²SCAN+U, polymorph F2, in a first state, with U in = Ru 4.0 eV, W 4.0 eV, cell repeated 1×1×1
Crystal: 56 atoms, lattice volume = 612.888 Å³
Ru (atom 0 and its equivalents): n₀ = 6.0666, χ₀ = -0.4322 eV⁻¹, χ = -0.1649 eV⁻¹, U = 3.723 eV
Ru (atom 1 and its equivalents): n₀ = 5.9670, χ₀ = -0.4654 eV⁻¹, χ = -0.1705 eV⁻¹, U = 3.697 eV
W (atom 2 and its equivalents): n₀ = 3.5107, χ₀ = -0.4548 eV⁻¹, χ = -0.1810 eV⁻¹, U = 3.326 eV
W (atom 3 and its equivalents): n₀ = 3.5523, χ₀ = -0.4586 eV⁻¹, χ = -0.1804 eV⁻¹, U = 3.364 eV
Ru (atom 14 and its equivalents): n₀ = 6.0521, χ₀ = -0.3453 eV⁻¹, χ = -0.1534 eV⁻¹, U = 3.619 eV
Ru (atom 15 and its equivalents): n₀ = 5.9933, χ₀ = -0.4727 eV⁻¹, χ = -0.1731 eV⁻¹, U = 3.633 eV
W (atom 16 and its equivalents): n₀ = 3.5414, χ₀ = -0.4493 eV⁻¹, χ = -0.1804 eV⁻¹, U = 3.317 eV
W (atom 17 and its equivalents): n₀ = 3.5454, χ₀ = -0.4500 eV⁻¹, χ = -0.1806 eV⁻¹, U = 3.314 eV
(the other sites' lines are left out, though they count in each element's mean)

Our DFT code, linear response in r²SCAN+U, polymorph F2, in the lowest state of the search below, with U in = Ru 3.65 eV, W 3.33 eV, cell repeated 1×1×1
Crystal: 56 atoms, lattice volume = 612.888 Å³
Ru (atom 0 and its equivalents): n₀ = 6.0728, χ₀ = -0.4476 eV⁻¹, χ = -0.1670 eV⁻¹, U = 3.721 eV
Ru (atom 1 and its equivalents): n₀ = 5.9757, χ₀ = -0.4783 eV⁻¹, χ = -0.1723 eV⁻¹, U = 3.690 eV
W (atom 2 and its equivalents): n₀ = 3.5330, χ₀ = -0.4587 eV⁻¹, χ = -0.1816 eV⁻¹, U = 3.327 eV
W (atom 3 and its equivalents): n₀ = 3.5737, χ₀ = -0.4627 eV⁻¹, χ = -0.1810 eV⁻¹, U = 3.364 eV
Ru (atom 14 and its equivalents): n₀ = 6.0598, χ₀ = -0.3555 eV⁻¹, χ = -0.1550 eV⁻¹, U = 3.635 eV
Ru (atom 15 and its equivalents): n₀ = 6.0036, χ₀ = -0.4832 eV⁻¹, χ = -0.1746 eV⁻¹, U = 3.628 eV
W (atom 16 and its equivalents): n₀ = 3.5627, χ₀ = -0.4526 eV⁻¹, χ = -0.1809 eV⁻¹, U = 3.317 eV
W (atom 17 and its equivalents): n₀ = 3.5658, χ₀ = -0.4531 eV⁻¹, χ = -0.1811 eV⁻¹, U = 3.314 eV
(the other sites' lines are left out, though they count in each element's mean)

U by element, polymorph F2. The U used comes from the state before the last search, as the mean over that element's sites, and the last column is how far it moves when recalculated in that search's lowest state
element  U used (eV)  from             change (eV)
Ru       3.65         linear response  0.0
W        3.33         linear response  0.0

Occupation-matrix control in r²SCAN+U, polymorph F2, Ru with 4 electrons on five of the cell's ten Ru ions, over which the whole cell's energy is shared, while the others start as they last ended: 9 of 9 starts converged (the shell has 5 high-spin fillings), and the lowest 9 are listed
start                     above lowest (eV an ion)  gap (eV)  moments (μB)
↑ xz yz, ↓ xz yz          0.0000                    0.68      Ru |m| 0.11 to 1.33 W |m| 0.00 to 0.01 O |m| 0.00 to 0.45
↑ yz xy, ↓ yz xy          0.1421                    0.59      Ru |m| 0.02 to 1.29 W |m| 0.00 to 0.01 O |m| 0.00 to 0.48
↑ z2 xz yz xy, ↓ none     0.1953                    0.53      Ru |m| 0.92 to 1.32 W |m| 0.00 to 0.02 O |m| 0.01 to 0.50
↑ xz yz xy, ↓ xz          0.2230                    0.27      Ru |m| 0.97 to 1.30 W |m| 0.00 to 0.02 O |m| 0.01 to 0.60
↑ xz yz x2-y2 xy, ↓ none  0.2232                    0.25      Ru |m| 0.98 to 1.30 W |m| 0.00 to 0.02 O |m| 0.01 to 0.60
↑ z2 yz x2-y2 xy, ↓ none  0.2265                    0.29      Ru |m| 1.07 to 1.31 W |m| 0.00 to 0.02 O |m| 0.01 to 0.54
↑ z2 xz yz x2-y2, ↓ none  0.2302                    0.00      Ru |m| 1.07 to 1.30 W |m| 0.00 to 0.02 O |m| 0.01 to 0.55
↑ z2 xz x2-y2 xy, ↓ none  0.2302                    0.00      Ru |m| 1.07 to 1.30 W |m| 0.00 to 0.02 O |m| 0.01 to 0.55
↑ xz yz xy, ↓ yz          0.2319                    0.28      Ru |m| 1.02 to 1.32 W |m| 0.00 to 0.02 O |m| 0.01 to 0.54

Occupation-matrix control in r²SCAN+U, polymorph F2, Ru with 3 electrons on five of the cell's ten Ru ions, over which the whole cell's energy is shared, while the others start as they last ended: 12 of 12 starts converged, and the lowest 10 end within 1 meV an ion of each other
above lowest (eV an ion)  gap (eV)  moments (μB)
0.0000                    0.52      Ru |m| 1.04 to 1.31 W |m| 0.00 to 0.02 O |m| 0.01 to 0.50

Occupation-matrix control in r²SCAN+U, polymorph F2, W with 0 electrons: 1 of 1 starts converged (the shell has 1 high-spin filling), and the lowest 1 are listed
start           above lowest (eV an ion)  gap (eV)  moments (μB)
↑ none, ↓ none  0.0000                    0.52      Ru |m| 1.04 to 1.31 W |m| 0.00 to 0.02 O |m| 0.01 to 0.50

U-ramping in r²SCAN+U, polymorph F2
share of U  E (eV)         gap (eV)
0           -144017.43588  0.141
0.1         -144011.74387  0.213
0.2         -144006.11471  0.293
0.4         -143995.01857  0.469
0.6         -143984.10629  0.641
0.8         -143973.35163  0.802
1           -143962.73799  0.952

The routes to the ground state at that U, polymorph F2. Each is named for its start, which the run is free to leave. The fillings tried have the nominal charge's count of electrons, or one within an electron of it. Where none of them beat the state that the search began with, an element's lowest filling is that state's
route                          E (eV)         gap (eV)  moments (μB)
lowest of all                  -143962.73799  0.952     Ru |m| 0.90 to 1.27 W +0.01,+0.00,+0.01,+0.00,+0.00,-0.00 O |m| 0.00 to 0.48
each element's lowest filling  -143960.96685  0.548     Ru |m| 0.15 to 1.31 W +0.01,+0.00,+0.02,+0.01,-0.00,+0.02 O |m| 0.00 to 0.50
Our code's search              -143962.25965  0.698     Ru |m| 0.88 to 1.32 W +0.01,-0.00,+0.01,-0.01,-0.01,+0.01 O |m| 0.00 to 0.43
U-ramping                      -143962.73799  0.952     Ru |m| 0.90 to 1.27 W +0.01,+0.00,+0.01,+0.00,+0.00,-0.00 O |m| 0.00 to 0.48

Unlike fillings after relaxation of the cell and atoms in r²SCAN+U+D4, polymorph F2. The spin orders are calculated on filling 1
state                      atoms  volume (Å³ an atom)  space group  E (eV)         gap (eV)  moments (μB)
filling 1                  56     11.202               P1           -143967.70076  0.772     Ru |m| 1.08 to 1.38 W +0.01,+0.01,+0.02,+0.01,+0.00,+0.01 O |m| 0.01 to 0.50
filling 2 (stopped short)  56     11.189               P1           -143967.50629  0.878     Ru |m| 0.13 to 1.34 W +0.01,+0.01,+0.01,+0.01,-0.00,+0.01 O |m| 0.00 to 0.50
filling 3                  56     11.197               P1           -143967.18041  0.759     Ru |m| 0.00 to 1.37 W +0.01,+0.01,+0.01,+0.01,-0.00,+0.01 O |m| 0.01 to 0.46

The same in HSE06+D4, polymorph F2
state      E (eV)         gap (eV)  moments (μB)
filling 1  -143793.07693  0.486     Ru |m| 1.07 to 1.31 W +0.01,+0.00,+0.01,+0.00,-0.00,+0.01 O |m| 0.01 to 0.53
filling 3  -143793.05472  0.525     Ru |m| 0.01 to 1.31 W +0.00,+0.00,+0.01,+0.00,-0.00,+0.01 O |m| 0.00 to 0.50

The primitive cell to which the supercells and wavevectors below refer, and its spins, polymorph F2
a =   7.7165   0.0279  -0.0124  (Å; length 7.717)
b =   2.1063   9.1697  -0.0135  (Å; length 9.408)
c =   2.9567   1.8014   8.8660  (Å; length 9.518)
element  fractional position   moment (μB)
Ru       0.9592 0.7609 0.2007  +1.08
Ru       0.2887 0.0012 0.0452  +1.32
Ru       0.4611 0.2404 0.2003  +1.13
Ru       0.2775 0.9996 0.5599  +1.38
Ru       0.7893 0.5026 0.5624  +1.28
Ru       0.0384 0.2453 0.7965  +1.22
Ru       0.7149 0.0009 0.9449  +1.35
Ru       0.9616 0.7575 0.6993  +1.17
Ru       0.5374 0.7593 0.7925  +1.15
Ru       0.7079 0.9978 0.4428  +1.18

Collinear spin orders in r²SCAN+U, polymorph F2: the lowest 14 of 28, each against parallel spins in its own supercell (rows of the matrix on the primitive cell)
supercell    spins                 above parallel (meV a primitive cell)  gap (eV)
100/010/001  uuuuuddudd            -977.178                               1.15
110/020/001  dduuuuudduuuddddduud  -946.402                               1.05
110/020/001  uduuuuudduuuddddduud  -866.924                               1.03
110/020/001  udduuududdduudddduuu  -819.941                               1.04
100/010/001  uuudduuddd            -799.147                               1.14
110/020/001  uduuuuuddududdddduud  -787.440                               1.05
100/020/001  dduuduudduuuddudduud  -775.414                               1.04
100/010/001  ududduduud            -740.907                               0.91
101/011/002  uuduuuuudddduddddduu  -716.175                               1.09
100/010/001  ududdududd            -662.384                               0.89
100/010/001  uduuduuudd            -626.359                               1.09
100/010/001  uudduddduu            -613.909                               1.07
100/010/001  ududddudud            -531.510                               0.84
100/010/001  uudduuuddd            -516.096                               0.90

The order that is called the lowest from here on, polymorph F2
uuuuuddudd in 100/010/001

Orders of polymorph F2 that are left out of that ranking and of the fit
supercell    spins                 above parallel (meV a primitive cell)  why
100/010/001  ududdduudu            17.845                                 A shell's filling changed, in it or in its cell's parallel start.
100/010/001  uuudduuduu            -629.910                               A shell's filling changed, in it or in its cell's parallel start.
100/010/001  uddududuuu            -540.618                               A shell's filling changed, in it or in its cell's parallel start.
100/010/001  uduuuuuddu            -393.065                               A shell's filling changed, in it or in its cell's parallel start.
100/010/001  uddududddu            -423.943                               A shell's filling changed, in it or in its cell's parallel start.
101/010/002  uuddudddudduuuduuudu  -217.208                               A shell's filling changed, in it or in its cell's parallel start.
100/010/001  uuuddduuud            -482.471                               A shell's filling changed, in it or in its cell's parallel start.
100/010/001  uduuuddddu            -377.243                               A shell's filling changed, in it or in its cell's parallel start.


Our DFT code, HSE06, polymorph F2, the lowest order, run in supercell 110/020/001
Crystal: 112 atoms, lattice volume = 1254.586 Å³
Magnetization: 12.0000 μB (490.0000 up, 478.0000 down)
Absolute magnetization: 41.4664 μB (∫|ρ↑−ρ↓|, with the PAW one-centre terms)
E sigma→0 (E₀):  -287561.579078 eV

Our DFT code, HSE06, polymorph F2, a rival (dduuuuudduuuddddduud in 110/020/001), run in supercell 110/020/001
Crystal: 112 atoms, lattice volume = 1254.586 Å³
Magnetization: 0.0000 μB (484.0000 up, 484.0000 down)
Absolute magnetization: 41.3982 μB (∫|ρ↑−ρ↓|, with the PAW one-centre terms)
E sigma→0 (E₀):  -287561.565226 eV

That rival above the lowest order, polymorph F2. It is the closest among the orders that fit one supercell with the lowest, kept their moments before the hybrid and differ from it in the fitted pairs' alignments. The hybrid's difference is rounded to a hundredth of a meV
functional  meV a primitive cell
r²SCAN+U    30.776
HSE06       6.930

Classical Monte Carlo on the fitted couplings, without anisotropy, polymorph F2. Those that aren't determined keep the damped fit's own values. The order parameter m is the root of the spins' share in their strongest wavevector, and the other columns are the largest cell's. χ is from the net moment's mean square with nothing subtracted, so in a cell with a net moment it grows with the cell
T (K)  m, 640 spins  m, 960 spins  m, 2880 spins  C (k_B a spin)  χ (μB/T a spin)  net moment / saturation  wavevector
36     0.859         0.855         0.851          0.92            0.0704           0.051                    0 0 0
47.7   0.815         0.807         0.799          0.99            0.0466           0.048                    0 0 0
59     0.768         0.764         0.749          1.22            0.0326           0.044                    0 0 0
77     0.693         0.683         0.660          1.30            0.0195           0.039                    0 0 0
96.8   0.585         0.557         0.535          1.46            0.0102           0.032                    0 0 0
128    0.284         0.247         0.166          1.27            0.000842         0.010                    0.125 0 0
159    0.244         0.207         0.131          1.02            0.000561         0.009                    0.125 0 0
211    0.225         0.189         0.114          0.69            0.000478         0.009                    0 0 0.167

Peaks in that Monte Carlo, polymorph F2
spins  peak of m's variance (K)  maximum of smoothed C (K)  its height (k_B a spin)
640    111.53                    112                        1.49
960    110.64                    104                        1.54
2880   111.69                    112                        1.64
peak of m's variance for 8 sets of couplings drawn from the fit's errors, each cooled through half as many temperatures, 640 spins (K): 142.47, 56.18, 112.2, 221.96, 195.22, 143.17, 88.48, 225.2
their standard deviation (K): 62.07
m at the lowest temperature (2 K), from the smallest cell to the largest: 0.992, 0.992, 0.991
the largest cell's strongest wavevector at the 40 temperatures below the peak: 0 0 0 at 40
its highest m there: 0.991

The lowest order after its own relaxation in r²SCAN+U+D4, polymorph F2
state         atoms  volume (Å³ an atom)  space group  E (eV)         gap (eV)  moments (μB)
lowest order  56     11.174               P1           -143969.07067  1.214     Ru |m| 0.97 to 1.35 W +0.01,+0.00,+0.01,+0.00,-0.00,-0.00 O |m| 0.00 to 0.49



Our DFT code, the lowest of the runs with spin–orbit coupling, polymorph F2. Fully relativistic potentials give this energy a zero of its own.
  R²SCAN+U gives a shell that isn't half full too little orbital moment, in an f shell by several times, so its orbital and total
  moments here are unreliable
Magnetization: |M| = 5.9772 μB,  M = (+4.1156, +2.8621, -3.2554) μB
E sigma→0 (E₀):  -143751.968034 eV
--- Hubbard shell moments (per corrected site; Tr N in electrons; μ in μ_B) ---
  shell 0 (Ru): Tr N=6.0926  μ_S=(+1.0364, +0.7281, -0.8269)  μ_L=(+0.0124, +0.0123, -0.0250)  μ=(+1.0488, +0.7404, -0.8519)
  shell 1 (Ru): Tr N=5.9639  μ_S=(+1.1948, +0.8495, -0.9569)  μ_L=(+0.0037, +0.0026, -0.0043)  μ=(+1.1985, +0.8522, -0.9611)
  shell 2 (W): Tr N=3.5209  μ_S=(+0.0181, +0.0123, -0.0144)  μ_L=(-0.0012, -0.0021, +0.0018)  μ=(+0.0169, +0.0103, -0.0126)
  shell 3 (W): Tr N=3.5623  μ_S=(+0.0061, +0.0040, -0.0025)  μ_L=(-0.0010, -0.0001, +0.0001)  μ=(+0.0052, +0.0039, -0.0024)
  shell 4 (Ru): Tr N=6.0884  μ_S=(+0.9678, +0.6784, -0.7662)  μ_L=(+0.0352, +0.0286, -0.0305)  μ=(+1.0031, +0.7070, -0.7967)
  (the other shells' lines are left out)



Our DFT code, high-frequency dielectric tensor by linear response in HSE06, polymorph F2, and the hybrid's share of exact exchange
  9.074   -1.092   -0.216
 -1.092   10.708   -0.022
 -0.216   -0.022    8.141
3 / trace = 3 / 27.924 = 0.107
Our DFT code warned that the k-mesh looks too coarse for this response.

On the structure relaxed in r2SCAN+EpsX+D4, polymorph F2 (56 atoms, P1, 11.076 Å³ an atom). The gaps are between the points of a coarse k-mesh, and so are upper limits
method and order                E (eV)         gap (eV)  net moment (μB)  moments (μB)
r2SCAN+EpsX+D4, lowest order    -143996.61698  1.08      6.0              Ru |m| 0.79 to 1.21 W +0.01,-0.00,+0.01,+0.00,+0.00,-0.00 O |m| 0.00 to 0.47
r2SCAN+EpsX+D4, parallel spins  -143994.40842  0.363     24.0             Ru |m| 1.03 to 1.25 W +0.01,-0.00,+0.01,+0.01,+0.00,+0.01 O |m| 0.01 to 0.49
HSE06+D4, lowest order          -143795.16381  1.249     6.0              Ru |m| 0.85 to 1.23 W +0.01,-0.00,+0.01,+0.00,-0.00,-0.00 O |m| 0.00 to 0.49

The lowest order's own cell after that relaxation, and its moments over 0.3 μB, polymorph F2
a =   7.7447   0.0140  -0.0332  (Å; length 7.745)
b =   2.0978   9.0981  -0.0157  (Å; length 9.337)
c =   2.9405   1.7861   8.7925  (Å; length 9.442)
element  fractional position   moment (μB)
Ru       0.9615 0.7630 0.2017  +1.02
Ru       0.2883 0.0020 0.0432  +1.20
Ru       0.4648 0.2409 0.1971  +0.84
Ru       0.2768 0.9946 0.5617  +1.13
O        0.1260 0.8765 0.5395  +0.36
Ru       0.7914 0.5033 0.5644  +1.21
Ru       0.0366 0.2405 0.7951  -0.96
Ru       0.7173 0.0003 0.9461  -1.12
O        0.8668 0.1256 0.9515  -0.43
O        0.1296 0.8812 0.0440  +0.47
Ru       0.9633 0.7601 0.6973  +0.99
Ru       0.5345 0.7614 0.7932  -0.83
Ru       0.7117 0.9972 0.4429  -0.79
